# More states and competing phases in DFT: K7Na7Tl7Ag7Hg8O18

DFT here is VASP in r²SCAN+rVV10.

S8, as DFT relaxed it:
P1; a 8.760, b 10.781, c 11.654, α 70.1, β 81.8, γ 82.5
K 0.282 0.721 0.346
K 0.198 0.554 0.160
K 0.334 0.125 0.654
K 0.296 0.129 0.015
K 0.738 0.166 0.487
K 0.586 0.854 0.148
K 0.094 0.056 0.326
Na 0.762 0.081 0.149
Na 0.944 0.134 0.893
Na 0.201 0.286 0.383
Na 0.740 0.943 0.869
Na 0.892 0.713 0.027
Na 0.175 0.679 0.845
Na 0.281 0.437 0.622
Tl 0.452 0.293 0.157
Tl 0.957 0.300 0.613
Tl 0.492 0.415 0.394
Tl 0.942 0.356 0.149
Tl 0.397 0.839 0.913
Tl 0.494 0.005 0.381
Tl 0.587 0.241 0.783
Ag 0.580 0.526 0.079
Ag 0.508 0.521 0.769
Ag 0.374 0.802 0.566
Ag 0.069 0.692 0.610
Ag 0.830 0.521 0.675
Ag 0.702 0.364 0.930
Ag 0.984 0.556 0.442
Hg 0.060 0.887 0.094
Hg 0.764 0.520 0.282
Hg 0.010 0.966 0.663
Hg 0.764 0.639 0.844
Hg 0.630 0.868 0.657
Hg 0.870 0.811 0.445
Hg 0.619 0.617 0.498
Hg 0.069 0.408 0.862
O 0.283 0.846 0.122
O 0.127 0.278 0.764
O 0.641 0.726 0.989
O 0.512 0.318 0.593
O 0.901 0.247 0.027
O 0.489 0.041 0.858
O 0.028 0.525 0.974
O 0.068 0.135 0.530
O 0.462 0.220 0.372
O 0.936 0.655 0.239
O 0.763 0.999 0.356
O 0.952 0.805 0.804
O 0.194 0.280 0.189
O 0.291 0.620 0.686
O 0.496 0.082 0.180
O 0.247 0.476 0.409
O 0.853 0.940 0.037
O 0.820 0.140 0.731
K has 2 to 5 O at 2.49–2.99 Å; Na has 3 to 5 O at 2.22–2.48 Å; Tl has 3 O at 2.16–2.52 Å; Ag has 0 to 2 O at 2.14–2.38 Å; Hg has 0 to 2 O at 1.97–2.48 Å (uncounted ones from 2.55); Tl–Ag contacts of 2.69–2.70 Å; Ag–Ag contacts of 2.70 Å; Ag–Hg contacts of 2.64–2.66 Å; Tl–Hg contacts of 2.73 Å.

The relaxation of S8 on the coarser k-mesh, printed by the script:
step    energy/eV  volume/Å³  force/(eV/Å)  pressure/GPa  cycles
   1  -1117.01796   1023.048        0.3641         0.644      10
   2  -1116.96797   1002.713        0.3714         1.414      14
   3  -1117.11491   1022.673        0.1597         0.297      13
   4  -1117.13925   1021.595        0.0672         0.018      14
   5  -1117.14432   1022.794        0.0538        -0.054      13
   6  -1117.14722   1022.147        0.0202             0      13
   7  -1117.13601   1022.147        0.1521        -0.023      10
   8  -1117.09376   1042.717        0.1357        -0.698      13
   9  -1117.16452   1021.963        0.0534         0.027      14
  10  -1117.16546   1020.521        0.0399         0.055      13

VASP's OSZICAR for S8, on the final 3×3×2 k-mesh:
       N       E                     dE             d eps       ncg     rms          rms(c)
DAV:   1    -0.111742060425E+04   -0.11174E+04   -0.11127E+01  9660   0.161E+01    0.491E+00
DAV:   2    -0.111717459953E+04    0.24600E+00   -0.12791E+00 11850   0.719E+00    0.244E+00
DAV:   3    -0.111717299920E+04    0.16003E-02   -0.22584E-01 12310   0.257E+00    0.147E+00
DAV:   4    -0.111716729308E+04    0.57061E-02   -0.38298E-02 12320   0.926E-01    0.577E-01
DAV:   5    -0.111716578443E+04    0.15087E-02   -0.74420E-03 12540   0.470E-01    0.243E-01
DAV:   6    -0.111716567040E+04    0.11402E-03   -0.16490E-03 11350   0.203E-01    0.180E-01
DAV:   7    -0.111716555124E+04    0.11916E-03   -0.39973E-04 12000   0.823E-02    0.934E-02
DAV:   8    -0.111716545942E+04    0.91817E-04   -0.95739E-05  8230   0.625E-02    0.168E-02
DAV:   9    -0.111716546200E+04   -0.25802E-05   -0.35925E-05  5810   0.322E-02
   1 F= -.11171655E+04 E0= -.11171655E+04  d E =-.700297E-24

S9, as DFT relaxed it:
P1; a 8.952, b 10.790, c 11.382, α 71.9, β 81.5, γ 83.3
K 0.786 0.837 0.432
K 0.668 0.369 0.820
K 0.726 0.006 0.855
K 0.254 0.530 0.836
K 0.478 0.904 0.128
K 0.905 0.689 0.945
K 0.138 0.986 0.297
Na 0.247 0.847 0.914
Na 0.064 0.105 0.844
Na 0.785 0.626 0.708
Na 0.244 0.151 0.034
Na 0.250 0.360 0.159
Na 0.802 0.139 0.313
Na 0.743 0.374 0.549
Tl 0.549 0.848 0.724
Tl 0.060 0.403 0.690
Tl 0.499 0.595 0.577
Tl 0.036 0.838 0.633
Tl 0.592 0.200 0.101
Tl 0.511 0.605 0.995
Tl 0.399 0.196 0.771
Ag 0.202 0.668 0.505
Ag 0.364 0.848 0.544
Ag 0.497 0.267 0.496
Ag 0.623 0.414 0.191
Ag 0.192 0.316 0.474
Ag 0.308 0.057 0.636
Ag 0.988 0.539 0.448
Hg 0.737 0.623 0.272
Hg 0.916 0.972 0.117
Hg 0.955 0.357 0.011
Hg 0.377 0.114 0.388
Hg 0.143 0.676 0.181
Hg 0.965 0.360 0.322
Hg 0.392 0.526 0.345
Hg 0.932 0.133 0.588
O 0.712 0.989 0.209
O 0.890 0.235 0.714
O 0.361 0.138 0.198
O 0.505 0.379 0.643
O 0.108 0.948 0.749
O 0.511 0.154 0.941
O 0.945 0.023 0.473
O 0.918 0.486 0.846
O 0.527 0.618 0.783
O 0.072 0.745 0.327
O 0.211 0.608 0.033
O 0.016 0.241 0.174
O 0.800 0.823 0.733
O 0.711 0.318 0.371
O 0.507 0.819 0.932
O 0.747 0.589 0.529
O 0.128 0.967 0.039
O 0.177 0.287 0.852
K has 3 to 5 O at 2.54–3.08 Å; Na has 3 to 5 O at 2.20–2.67 Å; Tl has 2 or 3 O at 2.20–2.48 Å; Ag has 0 to 2 O at 2.20–3.43 Å (uncounted ones from 3.52); Hg has 0 to 2 O at 1.98–3.16 Å (uncounted ones from 2.69); Ag–Ag contacts of 2.73–2.75 Å; Tl–Ag contacts of 2.71–2.75 Å; Ag–Hg contacts of 2.69–2.73 Å.

The relaxation of S9 on the coarser k-mesh, printed by the script:
step    energy/eV  volume/Å³  force/(eV/Å)  pressure/GPa  cycles
   1  -1117.03988   1032.085        0.2637         0.567       9
   2  -1117.00267    1011.55        0.2602         1.319      12
   3  -1117.11652   1032.024        0.1077         0.045      12
   4  -1117.11034   1029.661        0.0961        -0.013      13
   5  -1117.12609   1030.729        0.0474         0.026      13
   6  -1117.12712   1030.578        0.0262         0.024      14

VASP's OSZICAR for S9, on the final 3×3×2 k-mesh:
       N       E                     dE             d eps       ncg     rms          rms(c)
DAV:   1    -0.111731988072E+04   -0.11173E+04   -0.11550E+01  9810   0.168E+01    0.458E+00
DAV:   2    -0.111713780223E+04    0.18208E+00   -0.12351E+00 12460   0.674E+00    0.223E+00
DAV:   3    -0.111713428009E+04    0.35221E-02   -0.18834E-01 12510   0.216E+00    0.128E+00
DAV:   4    -0.111713137227E+04    0.29078E-02   -0.31832E-02 12000   0.103E+00    0.438E-01
DAV:   5    -0.111713049846E+04    0.87381E-03   -0.48654E-03 12680   0.379E-01    0.209E-01
DAV:   6    -0.111713048658E+04    0.11880E-04   -0.91667E-04 11760   0.140E-01    0.159E-01
DAV:   7    -0.111713037226E+04    0.11432E-03   -0.19772E-04 10440   0.679E-02    0.451E-02
DAV:   8    -0.111713032544E+04    0.46819E-04   -0.41884E-05  6340   0.433E-02    0.117E-02
DAV:   9    -0.111713032055E+04    0.48849E-05   -0.15451E-05  4790   0.242E-02
   1 F= -.11171303E+04 E0= -.11171303E+04  d E =-.208719E-11

S11, as DFT relaxed it:
P1; a 8.631, b 11.182, c 11.561, α 72.5, β 79.6, γ 79.0
K 0.232 0.591 0.159
K 0.337 0.148 0.629
K 0.289 0.128 0.026
K 0.724 0.142 0.504
K 0.563 0.860 0.143
K 0.102 0.049 0.319
K 0.915 0.713 0.992
Na 0.254 0.702 0.378
Na 0.783 0.095 0.131
Na 0.966 0.135 0.872
Na 0.200 0.302 0.378
Na 0.739 0.957 0.851
Na 0.218 0.692 0.781
Na 0.281 0.463 0.598
Tl 0.455 0.292 0.153
Tl 0.925 0.306 0.599
Tl 0.512 0.418 0.386
Tl 0.984 0.381 0.121
Tl 0.383 0.881 0.873
Tl 0.500 0.023 0.364
Tl 0.569 0.251 0.781
Ag 0.793 0.518 0.300
Ag 0.653 0.465 0.134
Ag 0.422 0.437 0.903
Ag 0.366 0.838 0.526
Ag 0.782 0.517 0.696
Ag 0.727 0.353 0.937
Ag 0.984 0.543 0.468
Hg 0.075 0.901 0.095
Hg 0.036 0.983 0.640
Hg 0.638 0.616 0.884
Hg 0.637 0.824 0.643
Hg 0.856 0.821 0.328
Hg 0.980 0.705 0.615
Hg 0.605 0.623 0.498
Hg 0.107 0.402 0.838
O 0.252 0.856 0.195
O 0.111 0.288 0.732
O 0.611 0.771 0.960
O 0.513 0.327 0.584
O 0.944 0.247 0.017
O 0.475 0.062 0.838
O 0.158 0.513 0.936
O 0.074 0.148 0.515
O 0.473 0.229 0.361
O 0.940 0.669 0.261
O 0.789 0.995 0.350
O 0.979 0.822 0.757
O 0.197 0.270 0.194
O 0.252 0.677 0.587
O 0.519 0.089 0.164
O 0.253 0.493 0.393
O 0.882 0.952 0.011
O 0.811 0.149 0.724
K has 2 to 5 O at 2.53–3.12 Å (uncounted ones from 3.10); Na has 3 to 5 O at 2.25–2.61 Å; Tl has 2 or 3 O at 2.17–2.43 Å; Ag has 0 to 2 O at 2.09–2.44 Å; Hg has 0 to 3 O at 1.98–3.60 Å (uncounted ones from 2.64); Ag–Ag contacts of 2.68–2.69 Å; Tl–Ag contacts of 2.63–2.72 Å; Ag–Hg contacts of 2.73 Å.

The relaxation of S11 on the coarser k-mesh, printed by the script:
step    energy/eV  volume/Å³  force/(eV/Å)  pressure/GPa  cycles
   1  -1116.87099   1037.268        0.3313         0.623       9
   2  -1116.82897   1016.648        0.3418         1.374      15
   3  -1116.97128   1036.421        0.1118          0.16      12
   4  -1116.98274   1035.655        0.0558         0.018      14
   5  -1116.98688   1036.035        0.0313        -0.007      13
   6  -1116.96739   1036.035        0.1828         -0.04      10
   7  -1116.92226   1015.442        0.1851          0.68      14
   8   -1116.9965   1035.273        0.0629         0.003      12
   9  -1116.99923   1035.381        0.0281          0.03      15

VASP's OSZICAR for S11, on the final 3×2×2 k-mesh:
       N       E                     dE             d eps       ncg     rms          rms(c)
DAV:   1    -0.111718609177E+04   -0.11172E+04   -0.11326E+01  8145   0.160E+01    0.430E+00
DAV:   2    -0.111701010903E+04    0.17598E+00   -0.11672E+00  9945   0.594E+00    0.221E+00
DAV:   3    -0.111700367737E+04    0.64317E-02   -0.15308E-01  9915   0.213E+00    0.125E+00
DAV:   4    -0.111699992364E+04    0.37537E-02   -0.27115E-02  9480   0.838E-01    0.441E-01
DAV:   5    -0.111699932080E+04    0.60284E-03   -0.46112E-03 10290   0.322E-01    0.199E-01
DAV:   6    -0.111699927910E+04    0.41695E-04   -0.61400E-04 10395   0.123E-01    0.141E-01
DAV:   7    -0.111699913960E+04    0.13950E-03   -0.15399E-04  7725   0.544E-02    0.398E-02
DAV:   8    -0.111699911570E+04    0.23896E-04   -0.23814E-05  4680   0.304E-02    0.926E-03
DAV:   9    -0.111699911603E+04   -0.32721E-06   -0.10748E-05  3975   0.203E-02
   1 F= -.11169991E+04 E0= -.11169991E+04  d E =-.697552E-52

S25, as DFT relaxed it:
P1; a 8.756, b 11.124, c 11.580, α 73.3, β 79.7, γ 77.5
K 0.223 0.579 0.162
K 0.349 0.136 0.620
K 0.285 0.114 0.042
K 0.735 0.143 0.500
K 0.565 0.827 0.161
K 0.103 0.033 0.330
K 0.927 0.696 0.995
Na 0.252 0.690 0.385
Na 0.783 0.083 0.133
Na 0.974 0.117 0.879
Na 0.194 0.292 0.384
Na 0.771 0.943 0.855
Na 0.215 0.663 0.794
Na 0.271 0.455 0.603
Tl 0.449 0.272 0.166
Tl 0.931 0.297 0.614
Tl 0.501 0.413 0.388
Tl 0.979 0.363 0.131
Tl 0.382 0.866 0.890
Tl 0.508 0.005 0.371
Tl 0.569 0.287 0.773
Ag 0.785 0.503 0.302
Ag 0.645 0.445 0.141
Ag 0.418 0.446 0.943
Ag 0.377 0.822 0.534
Ag 0.799 0.521 0.703
Ag 0.751 0.356 0.935
Ag 0.977 0.536 0.470
Hg 0.080 0.888 0.105
Hg 0.046 0.974 0.645
Hg 0.645 0.615 0.894
Hg 0.642 0.823 0.653
Hg 0.855 0.810 0.331
Hg 0.987 0.704 0.611
Hg 0.613 0.603 0.510
Hg 0.108 0.376 0.847
O 0.253 0.845 0.207
O 0.126 0.260 0.739
O 0.628 0.784 0.953
O 0.510 0.323 0.587
O 0.950 0.225 0.026
O 0.358 0.664 0.935
O 0.131 0.482 0.955
O 0.075 0.140 0.523
O 0.469 0.214 0.371
O 0.926 0.654 0.264
O 0.792 0.987 0.355
O 0.991 0.816 0.761
O 0.195 0.250 0.205
O 0.257 0.669 0.591
O 0.523 0.068 0.171
O 0.244 0.481 0.401
O 0.895 0.938 0.015
O 0.798 0.149 0.737
K has 3 to 5 O at 2.53–3.17 Å (uncounted ones from 3.23); Na has 3 or 4 O at 2.23–2.71 Å; Tl has 2 or 3 O at 2.19–2.43 Å; Ag has 0 to 2 O at 2.08–2.44 Å; Hg has 0 to 3 O at 1.98–3.59 Å (uncounted ones from 2.65); Ag–Ag contacts of 2.70 Å; Tl–Ag contacts of 2.66 Å; Ag–Hg contacts of 2.74–2.76 Å.

The relaxation of S25 on the coarser k-mesh, printed by the script:
step    energy/eV  volume/Å³  force/(eV/Å)  pressure/GPa  cycles
   1  -1116.72723   1047.596        0.3541         0.575       9
   2  -1116.68508   1026.774        0.3606         1.341      15
   3  -1116.82603   1047.843        0.1926         0.265      12
   4  -1116.83662   1047.054        0.2827        -0.017      15
   5  -1116.84672   1047.966        0.1277         -0.09      15
   6  -1116.85666   1047.998        0.0538         0.033      14
   7   -1116.8595    1047.64        0.0195         0.013      15
   8  -1116.82913    1047.64        0.1716         0.001      10
   9  -1116.78058   1026.817         0.181         0.752      15
  10   -1116.8572   1046.773        0.0699         0.019      13
  11  -1116.86208   1046.396        0.0331         0.021      14

VASP's OSZICAR for S25, on the final 3×2×2 k-mesh:
       N       E                     dE             d eps       ncg     rms          rms(c)
DAV:   1    -0.111704894551E+04   -0.11170E+04   -0.11181E+01  8070   0.156E+01    0.426E+00
DAV:   2    -0.111687209413E+04    0.17685E+00   -0.11807E+00 10200   0.576E+00    0.221E+00
DAV:   3    -0.111686690854E+04    0.51856E-02   -0.14640E-01  9525   0.216E+00    0.128E+00
DAV:   4    -0.111686275568E+04    0.41529E-02   -0.29026E-02  9450   0.732E-01    0.385E-01
DAV:   5    -0.111686235462E+04    0.40107E-03   -0.46492E-03 10410   0.347E-01    0.215E-01
DAV:   6    -0.111686227216E+04    0.82454E-04   -0.65616E-04  9765   0.137E-01    0.138E-01
DAV:   7    -0.111686209092E+04    0.18125E-03   -0.20403E-04  8265   0.623E-02    0.420E-02
DAV:   8    -0.111686209117E+04   -0.24919E-06   -0.32520E-05  5040   0.353E-02
   1 F= -.11168621E+04 E0= -.11168621E+04  d E =-.536007E-71

S30, as DFT relaxed it:
P1; a 9.147, b 10.921, c 11.224, α 72.0, β 84.2, γ 84.6
K 0.697 0.898 0.494
K 0.667 0.351 0.848
K 0.499 0.838 0.176
K 0.262 0.505 0.864
K 0.123 0.938 0.314
K 0.870 0.686 0.948
K 0.711 0.009 0.853
Na 0.820 0.717 0.351
Na 0.219 0.850 0.913
Na 0.056 0.105 0.839
Na 0.780 0.620 0.713
Na 0.240 0.125 0.048
Na 0.818 0.139 0.304
Na 0.735 0.392 0.549
Tl 0.533 0.810 0.777
Tl 0.047 0.400 0.693
Tl 0.486 0.587 0.598
Tl 0.018 0.837 0.637
Tl 0.559 0.156 0.131
Tl 0.508 0.569 0.034
Tl 0.387 0.205 0.770
Ag 0.173 0.640 0.537
Ag 0.331 0.814 0.586
Ag 0.527 0.212 0.517
Ag 0.575 0.360 0.233
Ag 0.223 0.255 0.524
Ag 0.333 0.021 0.664
Ag 0.060 0.477 0.424
Hg 0.905 0.952 0.123
Hg 0.969 0.337 0.012
Hg 0.368 0.066 0.407
Hg 0.823 0.488 0.256
Hg 0.161 0.665 0.178
Hg 0.092 0.287 0.305
Hg 0.388 0.485 0.385
Hg 0.919 0.139 0.584
O 0.728 0.936 0.242
O 0.880 0.241 0.710
O 0.365 0.041 0.226
O 0.511 0.375 0.660
O 0.103 0.956 0.739
O 0.498 0.142 0.948
O 0.945 0.023 0.473
O 0.921 0.475 0.854
O 0.539 0.591 0.818
O 0.068 0.698 0.337
O 0.246 0.638 0.018
O 0.024 0.198 0.168
O 0.784 0.826 0.725
O 0.715 0.287 0.397
O 0.580 0.771 0.977
O 0.714 0.609 0.531
O 0.099 0.963 0.030
O 0.173 0.279 0.854
K has 3 to 5 O at 2.55–3.04 Å; Na has 3 to 5 O at 2.18–2.73 Å; Tl has 2 or 3 O at 2.16–2.58 Å; Ag has 0 to 2 O at 2.14–3.53 Å (uncounted ones from 2.73); Hg has 0 to 2 O at 1.96–2.49 Å; Ag–Ag contacts of 2.67–2.71 Å; Tl–Ag contacts of 2.71–2.73 Å; Ag–Hg contacts of 2.75–2.76 Å.

The relaxation of S30 on the coarser k-mesh, printed by the script:
step    energy/eV  volume/Å³  force/(eV/Å)  pressure/GPa  cycles
   1  -1116.65392   1061.316        0.2451         0.545       9
   2  -1116.61565   1041.005        0.2482         1.218      13
   3  -1116.73025   1058.972         0.081         0.028      14
   4   -1116.7376   1058.694        0.0427        -0.004      14
   5  -1116.74387    1058.23        0.0317         0.023      13

VASP's OSZICAR for S30, on the final 3×3×2 k-mesh:
       N       E                     dE             d eps       ncg     rms          rms(c)
DAV:   1    -0.111694503514E+04   -0.11169E+04   -0.11328E+01  9800   0.163E+01    0.452E+00
DAV:   2    -0.111675144255E+04    0.19359E+00   -0.12433E+00 12570   0.652E+00    0.219E+00
DAV:   3    -0.111674690643E+04    0.45361E-02   -0.17621E-01 11860   0.227E+00    0.129E+00
DAV:   4    -0.111674318347E+04    0.37230E-02   -0.28776E-02 12260   0.898E-01    0.476E-01
DAV:   5    -0.111674227498E+04    0.90850E-03   -0.57982E-03 12290   0.364E-01    0.201E-01
DAV:   6    -0.111674223427E+04    0.40703E-04   -0.95079E-04 12210   0.150E-01    0.154E-01
DAV:   7    -0.111674210384E+04    0.13043E-03   -0.18282E-04  9650   0.709E-02    0.636E-02
DAV:   8    -0.111674203976E+04    0.64078E-04   -0.70145E-05  7290   0.424E-02    0.101E-02
DAV:   9    -0.111674203703E+04    0.27286E-05   -0.19612E-05  5120   0.273E-02
   1 F= -.11167420E+04 E0= -.11167420E+04  d E =-.298109E-75

Na2HgO2, as DFT relaxed it:
I4/mmm; a 3.347, b 3.347, c 13.242, α 90.0, β 90.0, γ 90.0
Na 4e 0.000 0.000 0.677
Hg 2a 0.000 0.000 0.000
O 4e 0.000 0.000 0.851
Na has 5 O at 2.30–2.40 Å; Hg has 2 O at 1.98 Å.

The relaxation of Na2HgO2 on the coarser k-mesh, printed by the script:
step  energy/eV  volume/Å³  force/(eV/Å)  pressure/GPa  cycles
   1   -73.0157     76.567        0.1333        -1.442       8
   2  -73.02547     75.045        0.1224        -0.499      12
   3  -73.02785     74.174        0.0039         0.153      12

VASP's OSZICAR for Na2HgO2, on the final 7×7×4 k-mesh:
       N       E                     dE             d eps       ncg     rms          rms(c)
DAV:   1    -0.730367700636E+02   -0.73037E+02   -0.76268E-01  4660   0.119E+01    0.135E+00
DAV:   2    -0.730283934913E+02    0.83766E-02   -0.53102E-02  6800   0.287E+00    0.761E-01
DAV:   3    -0.730263794518E+02    0.20140E-02   -0.45580E-03  6316   0.813E-01    0.212E-01
DAV:   4    -0.730259345898E+02    0.44486E-03   -0.39129E-04  6072   0.305E-01    0.367E-02
DAV:   5    -0.730258328689E+02    0.10172E-03   -0.41839E-05  6520   0.786E-02    0.160E-02
DAV:   6    -0.730257627722E+02    0.70097E-04   -0.37990E-06  4240   0.206E-02    0.756E-03
DAV:   7    -0.730257362096E+02    0.26563E-04   -0.14416E-06  3564   0.124E-02    0.188E-03
DAV:   8    -0.730257363989E+02   -0.18930E-06   -0.49586E-07  2868   0.103E-02
   1 F= -.73025736E+02 E0= -.73025736E+02  d E =-.114773E-48

KAgO, as DFT relaxed it:
I4/mmm; a 9.759, b 9.759, c 5.392, α 90.0, β 90.0, γ 90.0
K 8j 0.000 0.320 0.500
Ag 8h 0.350 0.350 0.500
O 8i 0.203 0.500 0.500
K has 4 O at 2.65–2.71 Å; Ag has 2 O at 2.05 Å.

The relaxation of KAgO on the coarser k-mesh, printed by the script:
step   energy/eV  volume/Å³  force/(eV/Å)  pressure/GPa  cycles
   1  -141.43426    264.241        0.0371        -0.884       9
   2  -141.45407    258.991        0.0323        -0.229      13
   3  -141.45711    256.775        0.0127         0.012      13

VASP's OSZICAR for KAgO, on the final 5×4×4 k-mesh:
       N       E                     dE             d eps       ncg     rms          rms(c)
DAV:   1    -0.141505691589E+03   -0.14151E+03   -0.26603E+00  5472   0.124E+01    0.242E+00
DAV:   2    -0.141456990643E+03    0.48701E-01   -0.27709E-01  7728   0.606E+00    0.952E-01
DAV:   3    -0.141458470608E+03   -0.14800E-02   -0.36499E-02  7152   0.159E+00    0.663E-01
DAV:   4    -0.141458279014E+03    0.19159E-03   -0.83633E-03  7288   0.860E-01    0.262E-01
DAV:   5    -0.141457666750E+03    0.61226E-03   -0.25833E-03  7696   0.500E-01    0.132E-01
DAV:   6    -0.141457718368E+03   -0.51619E-04   -0.46162E-04  6768   0.121E-01    0.101E-01
DAV:   7    -0.141457712117E+03    0.62516E-05   -0.15861E-04  6976   0.117E-01    0.521E-02
DAV:   8    -0.141457722927E+03   -0.10810E-04   -0.26369E-05  5736   0.564E-02    0.167E-02
DAV:   9    -0.141457722691E+03    0.23587E-06   -0.39242E-06  3184   0.233E-02
   1 F= -.14145772E+03 E0= -.14145772E+03  d E =-.314008E-40

NaAgO, as DFT relaxed it:
I4/mmm; a 9.359, b 9.359, c 4.562, α 90.0, β 90.0, γ 90.0
Na 8j 0.660 0.000 0.500
Ag 8h 0.841 0.841 0.000
O 8i 0.311 0.000 0.000
Na has 4 O at 2.30–2.32 Å; Ag has 2 O at 2.06 Å.

The relaxation of NaAgO on the coarser k-mesh, printed by the script:
step   energy/eV  volume/Å³  force/(eV/Å)  pressure/GPa  cycles
   1  -122.18409    203.477        0.1376        -0.597      10
   2    -122.194    199.434        0.1421          0.46      10
   3  -122.20844    199.733        0.0227         0.116      12
   4  -122.20887    199.799        0.0051          0.08      15

VASP's OSZICAR for NaAgO, on the final 6×4×4 k-mesh:
       N       E                     dE             d eps       ncg     rms          rms(c)
DAV:   1    -0.122302329844E+03   -0.12230E+03   -0.25982E+00  6444   0.128E+01    0.212E+00
DAV:   2    -0.122212534501E+03    0.89795E-01   -0.28851E-01  7808   0.569E+00    0.932E-01
DAV:   3    -0.122211593541E+03    0.94096E-03   -0.14265E-02  7228   0.967E-01    0.519E-01
DAV:   4    -0.122208907025E+03    0.26865E-02   -0.61022E-03  6728   0.754E-01    0.601E-02
DAV:   5    -0.122208862901E+03    0.44124E-04   -0.82607E-04  8224   0.319E-01    0.373E-02
DAV:   6    -0.122208820817E+03    0.42084E-04   -0.10319E-04  7584   0.100E-01    0.206E-02
DAV:   7    -0.122208731217E+03    0.89600E-04   -0.31625E-05  5920   0.456E-02    0.838E-03
DAV:   8    -0.122208732831E+03   -0.16144E-05   -0.21234E-06  3400   0.263E-02
   1 F= -.12220873E+03 E0= -.12220873E+03  d E =-.685140E-71

Na3AgO2, as DFT relaxed it:
Ibam; a 5.398, b 10.777, c 5.836, α 90.0, β 90.0, γ 90.0
Na 8g 0.500 0.760 0.250
Na 4a 0.000 0.000 0.250
Ag 4d 0.500 0.000 0.000
O 8j 0.776 0.864 0.000
Na has 4 O at 2.32–2.39 Å; Ag has 2 O at 2.09 Å.

The relaxation of Na3AgO2 on the coarser k-mesh, printed by the script:
step  energy/eV  volume/Å³  force/(eV/Å)  pressure/GPa  cycles
   1  -94.63174    172.416         0.023        -0.773      10
   2  -94.63888    168.991        0.0247         0.453      11
   3   -94.6402    169.765        0.0008         0.111       9

VASP's OSZICAR for Na3AgO2, on the final 5×5×4 k-mesh:
       N       E                     dE             d eps       ncg     rms          rms(c)
DAV:   1    -0.946731786357E+02   -0.94673E+02   -0.18933E+00  8960   0.117E+01    0.129E+00
DAV:   2    -0.946453900175E+02    0.27789E-01   -0.16242E-01 10976   0.413E+00    0.697E-01
DAV:   3    -0.946428206471E+02    0.25694E-02   -0.10367E-02 11152   0.814E-01    0.339E-01
DAV:   4    -0.946409738671E+02    0.18468E-02   -0.29908E-03  9088   0.647E-01    0.406E-02
DAV:   5    -0.946408113397E+02    0.16253E-03   -0.48897E-04 10200   0.211E-01    0.226E-02
DAV:   6    -0.946407263318E+02    0.85008E-04   -0.82341E-05  9864   0.644E-02    0.952E-03
DAV:   7    -0.946406619294E+02    0.64402E-04   -0.89836E-06  6920   0.242E-02    0.272E-03
DAV:   8    -0.946406546980E+02    0.72314E-05   -0.17603E-06  4704   0.152E-02    0.776E-04
DAV:   9    -0.946406488613E+02    0.58367E-05   -0.65437E-07  4688   0.795E-03    0.459E-04
DAV:  10    -0.946406453636E+02    0.34977E-05   -0.33929E-07  4680   0.727E-03
   1 F= -.94640645E+02 E0= -.94640645E+02  d E =-.952096E-35
